# Local structure and the atoms' vibrations: RbYbAu3, polymorph S1

The nominal charges in RbYbAu3 are Rb +1, Yb +2 and Au -1.

Local structure and the atoms' vibrations of polymorph S1: near contacts, from the learned potential's harmonic phonons
| Pair | Contacts in the primitive cell | Mean length (Å) | Static variance (Å²) | Thermal σ² at 20 K (Å²) | At 300 K | Range of lengths (Å) | Range of σ² at 300 K |
| --- | --- | --- | --- | --- | --- | --- | --- |
| Rb–Rb | 4 | 3.776 | 0.0000 | 0.0055 | 0.0330 | 3.776 to 3.776 | 0.0330 to 0.0330 |
| Rb–Yb | 2 | 3.722 | 0.0000 | 0.0032 | 0.0161 | 3.722 to 3.722 | 0.0161 to 0.0161 |
| Rb–Au from 3.50 Å | 16 | 3.598 | 0.0090 | 0.0040 | 0.0253 | 3.504 to 3.756 | 0.0216 to 0.0333 |
| Rb–Au from 4.21 Å | 4 | 4.210 | 0.0000 | 0.0053 | 0.0425 | 4.210 to 4.210 | 0.0425 to 0.0425 |
| Yb–Au from 2.97 Å | 16 | 3.048 | 0.0035 | 0.0021 | 0.0108 | 2.968 to 3.105 | 0.0089 to 0.0120 |
| Yb–Au from 3.35 Å | 4 | 3.349 | 0.0000 | 0.0033 | 0.0268 | 3.349 to 3.349 | 0.0268 to 0.0268 |
| Au–Au | 12 | 2.785 | 0.0016 | 0.0016 | 0.0069 | 2.705 to 2.838 | 0.0048 to 0.0087 |

The atoms' vibrations in S1, where β is the reduced partition function ratio for a nominal isotope one unit heavier than the element's mean mass
| Element | Kinetic energy at 300 K (meV) | Mean force constant (N/m) | 1000 ln β per mass unit at 300 K | At 600 K |
| --- | --- | --- | --- | --- |
| Rb | 39.20 | 29 | 0.19 | 0.05 |
| Yb | 39.38 | 83 | 0.13 | 0.03 |
| Au | 39.38 | 95 | 0.12 | 0.03 |

Limits and warnings
The motion is harmonic, so the peaks are symmetric. These values have no error bar of their own.
No separate long-range electric term is added to the phonons, so the splitting of longitudinal from transverse optical modes is missing at Γ and rough near it.

Wall time and hardware
The phonons, the pair distributions and the neutron spectra together, in the learned potential, for S1 (10 atoms in the cell): 11 s on one H100 and 20 CPU cores, both shared with up to five other calculations.
